# A search for the voltage window for S6: CoSn4S2N2O12

Its self-consistent runs, the preliminary ones and those for corrections included. Energies and band edges depend on the cutoff and k-points, and different programs and functionals share no zero
| Program | Functional | Cutoff (eV) | Cell | Å³/atom | k-points | Energy (eV) | Pressure (GPa) | Largest force (eV/Å) |
| --- | --- | --- | --- | --- | --- | --- | --- | --- |
| VASP | r2scan+rvv10 (spin) | 500 | N4 | 22.291 | 15 | −36.05273 |  | 0.8849 |
| VASP | r2scan+rvv10 | 600 | N4 | 20.298 | 9 | −36.10098 | 0.019 | 0.0264 |
| VASP | r2scan+rvv10 | 600 | N4 | 20.013 | 9 | −36.10137 | 0.050 | 0.0315 |
| VASP | r2scan+rvv10 | 600 | N4 | 20.013 | 39 | −36.10162 | −0.013 | 0.0309 |
| VASP | r2scan+rvv10 (spin) | 500 | Co4S8 | 14.048 | 6 | −124.21548 |  | 0.1117 |
| VASP | r2scan+rvv10 (spin) | 600 | Co4S8 | 13.936 | 8 | −124.44558 | −0.133 | 0.0024 |
| VASP | r2scan+rvv10 | 500 | Co4S8 | 13.936 | 15 | −122.86960 |  | 0.4805 |
| VASP | r2scan+rvv10 (spin) | 500 | Co4S8 | 13.936 | 15 | −124.26033 |  | 0.0087 |
| VASP | r2scan+rvv10 (spin) | 500 | Co4S8 | 13.936 | 35 | −123.89811 |  | 0.2230 |
| VASP | r2scan+rvv10 (spin) | 500 | Co8S16 | 13.936 | 14 | −247.52652 |  | 0.1661 |
| VASP | r2scan+rvv10 (spin) | 500 | Co4S8 | 15.904 | 15 | −123.17196 |  | 0.5692 |
| VASP | r2scan+rvv10 (spin) | 500 | Co4S8 | 15.904 | 35 | −122.94404 |  | 0.7865 |
| VASP | r2scan+rvv10 (spin) | 500 | Co8S16 | 15.904 | 14 | −245.49771 |  | 0.5602 |
| VASP | r2scan+rvv10 (spin) | 600 | Co4S8 | 13.936 | 22 | −124.42160 | −0.118 | 0.0097 |
| VASP | r2scan+rvv10 (spin) | 500 | Sn2O4 | 12.091 | 15 | −83.33456 |  | 0.0493 |
| VASP | r2scan+rvv10 | 600 | Sn2O4 | 12.022 | 12 | −83.33614 | −0.017 | 0.0026 |
| VASP | r2scan+rvv10 | 600 | Sn2O4 | 12.022 | 42 | −83.34061 | 0.068 | 0.0047 |
| VASP | r2scan+rvv10 (spin) | 500 | Co4S6O24 | 12.413 | 4 | −284.83486 |  | 0.7709 |
| VASP | r2scan+rvv10 (spin) | 600 | Co4S6O24 | 12.573 | 4 | −286.02708 | 0.018 | 0.0254 |
| VASP | r2scan+rvv10 (spin) | 600 | Co4S6O24 | 12.573 | 13 | −286.02690 | −0.108 | 0.0249 |
| VASP | r2scan+rvv10 | 500 | Co4S6O24 | 12.573 | 6 | −282.85403 |  | 1.0665 |
| VASP | r2scan+rvv10 (spin) | 500 | Co4S6O24 | 12.573 | 6 | −285.72194 |  | 0.0280 |
| VASP | r2scan+rvv10 (spin) | 500 | Co4S6O24 | 12.573 | 6 | −285.71690 |  | 0.0671 |
| VASP | r2scan+rvv10 (spin) | 500 | Co4S6O24 | 12.573 | 6 | −285.86863 |  | 0.0945 |
| VASP | r2scan+rvv10 (spin) | 500 | Co4S6O24 | 12.573 | 6 | −285.86251 |  | 0.0787 |
| VASP | r2scan+rvv10 | 600 | Co4S6O24 | 11.500 | 4 | −284.59204 | −0.064 | 0.0124 |
| VASP | r2scan+rvv10 (spin) | 600 | Co4S6O24 | 12.573 | 13 | −286.17321 | −0.264 | 0.0906 |
| VASP | r2scan+rvv10 | 600 | Co4S6O24 | 11.500 | 13 | −284.59343 | −0.111 | 0.0126 |
| VASP | r2scan+rvv10 (spin) | 500 | Sn4S6O24 | 15.006 | 4 | −332.94547 |  | 0.1869 |
| VASP | r2scan+rvv10 | 600 | Sn4S6O24 | 13.463 | 4 | −333.37970 | −0.091 | 0.0116 |
| VASP | r2scan+rvv10 | 600 | Sn4S6O24 | 13.383 | 4 | −333.38032 | 0.046 | 0.0088 |
| VASP | r2scan+rvv10 | 600 | Sn4S6O24 | 13.383 | 14 | −333.38139 | −0.006 | 0.0095 |
| VASP | r2scan+rvv10 (spin) | 500 | Co6O8 | 9.299 | 8 | −144.51949 |  | 2.2660 |
| VASP | r2scan+rvv10 (spin) | 600 | Co6O8 | 10.118 | 8 | −146.25480 | 0.185 | 0.0131 |
| VASP | r2scan+rvv10 | 500 | Co6O8 | 10.118 | 10 | −143.60257 |  | 1.1182 |
| VASP | r2scan+rvv10 (spin) | 500 | Co6O8 | 10.118 | 10 | −146.04806 |  | 0.0363 |
| VASP | r2scan+rvv10 (spin) | 500 | Co6O8 | 10.118 | 10 | −147.43655 |  | 2.3383 |
| VASP | r2scan+rvv10 (spin) | 500 | Co6O8 | 10.118 | 18 | −146.40440 |  | 0.2384 |
| VASP | r2scan+rvv10 (spin) | 500 | Co6O8 | 10.118 | 10 | −146.95615 |  | 0.2583 |
| VASP | r2scan+rvv10 (spin) | 600 | Co6O8 | 9.227 | 8 | −149.39806 | 0.237 | 0.0001 |
| VASP | r2scan+rvv10 | 500 | Co6O8 | 9.227 | 8 | −145.11274 |  | 0.6344 |
| VASP | r2scan+rvv10 (spin) | 500 | Co6O8 | 9.227 | 8 | −149.16193 |  | 0.0010 |
| VASP | r2scan+rvv10 (spin) | 500 | Co6O8 | 9.227 | 8 | −149.19754 |  | 0.0037 |
| VASP | r2scan+rvv10 (spin) | 500 | Co12O16 | 9.227 | 8 | −298.32413 |  | 0.0507 |
| VASP | r2scan+rvv10 (spin) | 500 | Co6O8 | 10.530 | 10 | −145.31103 |  | 1.7667 |
| VASP | r2scan+rvv10 (spin) | 500 | Co6O8 | 10.530 | 10 | −145.94015 |  | 1.8756 |
| VASP | r2scan+rvv10 (spin) | 500 | Co6O8 | 10.530 | 18 | −145.72201 |  | 1.2954 |
| VASP | r2scan+rvv10 (spin) | 600 | Co6O8 | 9.227 | 16 | −149.43179 | −0.048 | 0.0045 |
| VASP | r2scan+rvv10 (spin) | 500 | Li8S4O16 | 11.763 | 8 | −213.84761 |  | 0.1291 |
| VASP | r2scan+rvv10 | 600 | Li8S4O16 | 11.440 | 6 | −214.01559 | 0.085 | 0.0225 |
| VASP | r2scan+rvv10 | 600 | Li8S4O16 | 11.440 | 22 | −214.01417 | −0.040 | 0.0210 |
| VASP | r2scan+rvv10 (spin) | 500 | Li2Co4S6O24 | 12.030 | 4 | −302.95848 |  | 0.2822 |
| VASP | r2scan+rvv10 (spin) | 600 | Li2Co4S6O24 | 11.914 | 5 | −303.34096 | 0.028 | 0.0121 |
| VASP | r2scan+rvv10 | 500 | Li2Co4S6O24 | 11.914 | 6 | −298.90505 |  | 0.8852 |
| VASP | r2scan+rvv10 (spin) | 500 | Li2Co4S6O24 | 11.914 | 6 | −303.04569 |  | 0.0230 |
| VASP | r2scan+rvv10 (spin) | 500 | Li2Co4S6O24 | 11.914 | 6 | −302.90132 |  | 0.0296 |
| VASP | r2scan+rvv10 (spin) | 500 | Li2Co4S6O24 | 11.914 | 6 | −303.05154 |  | 0.0427 |
| VASP | r2scan+rvv10 (spin) | 500 | Li2Co4S6O24 | 11.914 | 6 | −303.00752 |  | 0.0430 |
| VASP | r2scan+rvv10 (spin) | 500 | Li2Co4S6O24 | 11.912 | 10 | −303.28694 |  | 0.9453 |
| VASP | r2scan+rvv10 (spin) | 500 | Li2Co4S6O24 | 11.912 | 10 | −303.32473 |  | 1.0946 |
| VASP | r2scan+rvv10 (spin) | 500 | Li2Co4S6O24 | 11.912 | 10 | −303.24522 |  | 1.0203 |
| VASP | r2scan+rvv10 (spin) | 500 | Li2Co4S6O24 | 11.912 | 10 | −303.24850 |  | 1.1377 |
| VASP | r2scan+rvv10 (spin) | 600 | Li2Co4S6O24 | 11.934 | 10 | −303.74316 | 0.026 | 0.0219 |
| VASP | r2scan+rvv10 (spin) | 600 | Li2Co4S6O24 | 11.934 | 37 | −303.74366 | −0.031 | 0.0197 |
| VASP | r2scan+rvv10 (spin) | 500 | Li2Co4S6O24 | 11.934 | 10 | −303.44834 |  | 0.0375 |
| VASP | r2scan+rvv10 (spin) | 500 | Li2Co4S6O24 | 11.934 | 10 | −303.37053 |  | 0.0562 |
| VASP | r2scan+rvv10 (spin) | 500 | Li2Co4S6O24 | 11.934 | 10 | −303.46430 |  | 0.1594 |
| VASP | r2scan+rvv10 (spin) | 600 | Li2Co4S6O24 | 11.923 | 9 | −303.77530 | −0.012 | 0.0290 |
| VASP | r2scan+rvv10 (spin) | 600 | Li2Co4S6O24 | 11.923 | 37 | −303.77676 | −0.084 | 0.0278 |
| VASP | r2scan+rvv10 (spin) | 500 | Co6S8 | 14.032 | 4 | −152.98926 |  | 0.7451 |
| VASP | r2scan+rvv10 (spin) | 600 | Co6S8 | 15.073 | 8 | −153.77965 | 0.055 | 0.0011 |
| VASP | r2scan+rvv10 | 500 | Co6S8 | 15.073 | 10 | −152.13241 |  | 1.0540 |
| VASP | r2scan+rvv10 (spin) | 500 | Co6S8 | 15.073 | 10 | −153.54386 |  | 0.0032 |
| VASP | r2scan+rvv10 (spin) | 500 | Co6S8 | 15.073 | 10 | −153.54386 |  | 0.0005 |
| VASP | r2scan+rvv10 (spin) | 500 | Co6S8 | 15.073 | 18 | −153.80353 |  | 0.1350 |
| VASP | r2scan+rvv10 (spin) | 500 | Co6S8 | 17.201 | 10 | −152.25271 |  | 0.5233 |
| VASP | r2scan+rvv10 (spin) | 500 | Co6S8 | 17.201 | 18 | −152.36759 |  | 0.4723 |
| VASP | r2scan+rvv10 (spin) | 500 | Co6S8 | 17.201 | 10 | −152.25271 |  | 0.5229 |
| VASP | r2scan+rvv10 (spin) | 600 | Co6S8 | 14.869 | 4 | −154.06424 | −0.018 | 0.0063 |
| VASP | r2scan+rvv10 | 600 | Co6S8 | 14.013 | 8 | −153.16500 | −0.014 | 0.0117 |
| VASP | r2scan+rvv10 (spin) | 600 | Co6S8 | 14.869 | 10 | −154.05527 | 0.034 | 0.0200 |
| VASP | r2scan+rvv10 (spin) | 500 | Sn12O24 | 12.013 | 6 | −499.65001 |  | 0.0407 |
| VASP | r2scan+rvv10 | 600 | Sn12O24 | 11.934 | 6 | −499.66321 | 0.078 | 0.0116 |
| VASP | r2scan+rvv10 | 600 | Sn12O24 | 11.934 | 18 | −499.67824 | 0.055 | 0.0099 |
| VASP | r2scan+rvv10 (spin) | 500 | Li8S8O28 | 12.301 | 6 | −335.45703 |  | 0.2441 |
| VASP | r2scan+rvv10 | 600 | Li8S8O28 | 11.645 | 4 | −335.87945 | 0.023 | 0.0160 |
| VASP | r2scan+rvv10 | 600 | Li8S8O28 | 11.645 | 15 | −335.88006 | −0.101 | 0.0167 |
